# Powder patterns and thermal motion: MnAsTe4F, polymorph S40

DFT here is VASP in r²SCAN+rVV10.

The nominal charges in MnAsTe4F are Mn +4, As +5, Te -2 and F -1.

Conventional cell of polymorph S40 at 300 K, from DFT's static cell and the learned potential's expansion by zero-point and thermal motion together
| Space group | a (Å) | b | c | α (°) | β | γ |
| --- | --- | --- | --- | --- | --- | --- |
| P1 | 4.125 | 9.764 | 18.664 | 93.8 | 91.8 | 91.4 |

Its highest X-ray peaks from 2θ = 3.1° to 70°, simulated for a wavelength of 1.5406 Å and lines 0.12° wide, each given by the reflection that adds the most at its top
| h k l | d (Å) | 2θ (°) | Peak's height (highest = 100) |
| --- | --- | --- | --- |
| 0 3 −1 | 3.235 | 27.55 | 67 |
| 1 0 −4 | 3.137 | 28.43 | 82 |
| 1 0 4 | 3.036 | 29.40 | 100 |
| 0 0 8 | 2.326 | 38.67 | 25 |
| 1 −3 5 | 2.156 | 41.87 | 22 |
| 2 0 0 | 2.061 | 43.90 | 26 |

Mean square displacements in S40 at 300 K, in the learned potential (Å²)
| F | Mn | As | Te |
| --- | --- | --- | --- |
| 0.0184 | 0.0177 | 0.0276 | 0.0224 |

Limits and warnings
Texture, absorption, anomalous scattering and diffuse scattering are left out.
The peaks' angles have no error bar, since the learned potential's relaxed structure is too far from DFT's for their lines to be compared.
The neutron pattern is the nuclei's alone, with no magnetic lines.
For these phonons DFT's structure of S40 was relaxed afresh in the learned potential, which changed it by −1.3% in volume and up to 0.45 Å in an atom's place. Only the thermal motion and expansion come from the result, which can differ from the search's structure too.
With the force constants interpolated between the supercell's own wave vectors, S40 has imaginary modes down to 0.17i THz, which are left out of any sum that meets them. At q = (1/8, 0, −3/8) in the conventional cell's reciprocal axes, interpolation gives 0.12i THz, and a supercell that holds that wave vector gives 0.31 THz. So that mode is an artefact of the interpolation.
In S40 45% of the rms force at 300 K isn't harmonic, so its values at that temperature and above are rough.
No separate long-range electric term is added to the phonons, so the splitting of longitudinal from transverse optical modes is missing at Γ and rough near it.
Fluorescence from Mn would raise the background at this wavelength (copper Kα₁).
